# Phonons of S192 in DFT: CaSm5Po4P3

Calculated with VASP (r²SCAN+rVV10) and phonopy.

## The displacements

| Run | Atom | Displacement (Å) | Energy above the undisplaced cell (meV) | Restoring force over displacement (eV/Å²) | Electronic steps |
| --- | --- | --- | --- | --- | --- |
| 1 | P 1 | 0.0200 0.0001 0.0000 | 0.73 | 6.617 | 15 |
| 2 | P 1 | 0.0052 0.0193 −0.0001 | 1.24 | 5.756 | 16 |
| 3 | P 1 | 0.0001 −0.0001 0.0200 | 1.07 | 6.700 | 15 |
| 4 | P 2 | 0.0200 0.0001 0.0000 | 0.91 | 6.921 | 15 |
| 5 | P 2 | 0.0052 0.0193 −0.0001 | 0.91 | 3.954 | 15 |
| 6 | P 2 | 0.0001 −0.0001 0.0200 | 1.40 | 6.515 | 15 |
| 7 | P 3 | 0.0200 0.0001 0.0000 | 1.78 | 6.158 | 15 |
| 8 | P 3 | 0.0052 0.0193 −0.0001 | 1.80 | 6.870 | 15 |
| 9 | P 3 | 0.0001 −0.0001 0.0200 | 1.01 | 6.083 | 15 |
| 10 | P 4 | 0.0200 0.0001 0.0000 | 0.93 | 4.931 | 15 |
| 11 | P 4 | 0.0052 0.0193 −0.0001 | 0.44 | 6.457 | 15 |
| 12 | P 4 | 0.0001 −0.0001 0.0200 | 1.19 | 5.216 | 15 |
| 13 | P 5 | 0.0200 0.0001 0.0000 | 0.85 | 6.280 | 16 |
| 14 | P 5 | 0.0052 0.0193 −0.0001 | 0.59 | 6.558 | 15 |
| 15 | P 5 | 0.0001 −0.0001 0.0200 | 1.07 | 5.372 | 14 |
| 16 | P 6 | 0.0200 0.0001 0.0000 | 1.25 | 5.649 | 15 |
| 17 | P 6 | 0.0052 0.0193 −0.0001 | 1.06 | 6.529 | 15 |
| 18 | P 6 | 0.0001 −0.0001 0.0200 | 1.26 | 6.396 | 15 |
| 19 | Ca 7 | 0.0200 0.0001 0.0000 | 0.83 | 3.895 | 15 |
| 20 | Ca 7 | 0.0052 0.0193 −0.0001 | 0.85 | 3.957 | 15 |
| 21 | Ca 7 | 0.0001 −0.0001 0.0200 | 1.00 | 4.812 | 15 |
| 22 | Ca 8 | 0.0200 0.0001 0.0000 | 0.49 | 3.152 | 15 |
| 23 | Ca 8 | 0.0052 0.0193 −0.0001 | 1.14 | 4.670 | 15 |
| 24 | Ca 8 | 0.0001 −0.0001 0.0200 | 0.82 | 4.521 | 15 |
| 25 | Sm 9 | 0.0200 0.0001 0.0000 | 1.73 | 6.829 | 18 |
| 26 | Sm 9 | 0.0052 0.0193 −0.0001 | 1.80 | 5.663 | 15 |
| 27 | Sm 9 | 0.0001 −0.0001 0.0200 | 1.35 | 6.487 | 15 |
| 28 | Sm 10 | 0.0200 0.0001 0.0000 | 1.84 | 6.075 | 15 |
| 29 | Sm 10 | 0.0052 0.0193 −0.0001 | 1.47 | 7.038 | 15 |
| 30 | Sm 10 | 0.0001 −0.0001 0.0200 | 1.21 | 5.708 | 15 |
| 31 | Sm 11 | 0.0200 0.0001 0.0000 | 0.63 | 6.299 | 15 |
| 32 | Sm 11 | 0.0052 0.0193 −0.0001 | 0.83 | 5.926 | 18 |
| 33 | Sm 11 | 0.0001 −0.0001 0.0200 | 0.90 | 5.487 | 18 |
| 34 | Sm 12 | 0.0200 0.0001 0.0000 | 1.40 | 6.872 | 15 |
| 35 | Sm 12 | 0.0052 0.0193 −0.0001 | 1.83 | 6.565 | 15 |
| 36 | Sm 12 | 0.0001 −0.0001 0.0200 | 0.62 | 4.750 | 15 |
| 37 | Sm 13 | 0.0200 0.0001 0.0000 | 1.96 | 6.351 | 17 |
| 38 | Sm 13 | 0.0052 0.0193 −0.0001 | 1.66 | 5.514 | 15 |
| 39 | Sm 13 | 0.0001 −0.0001 0.0200 | 1.13 | 7.119 | 15 |
| 40 | Sm 14 | 0.0200 0.0001 0.0000 | 1.77 | 6.844 | 15 |
| 41 | Sm 14 | 0.0052 0.0193 −0.0001 | 1.30 | 7.243 | 15 |
| 42 | Sm 14 | 0.0001 −0.0001 0.0200 | 1.66 | 7.218 | 15 |
| 43 | Sm 15 | 0.0200 0.0001 0.0000 | 0.48 | 6.692 | 15 |
| 44 | Sm 15 | 0.0052 0.0193 −0.0001 | 1.34 | 5.030 | 15 |
| 45 | Sm 15 | 0.0001 −0.0001 0.0200 | 1.08 | 6.482 | 19 |
| 46 | Sm 16 | 0.0200 0.0001 0.0000 | 1.52 | 6.097 | 17 |
| 47 | Sm 16 | 0.0052 0.0193 −0.0001 | 1.48 | 6.286 | 15 |
| 48 | Sm 16 | 0.0001 −0.0001 0.0200 | 1.56 | 7.128 | 15 |
| 49 | Sm 17 | 0.0200 0.0001 0.0000 | 1.13 | 5.913 | 15 |
| 50 | Sm 17 | 0.0052 0.0193 −0.0001 | 0.76 | 7.183 | 15 |
| 51 | Sm 17 | 0.0001 −0.0001 0.0200 | 1.92 | 6.748 | 15 |
| 52 | Sm 18 | 0.0200 0.0001 0.0000 | 1.35 | 6.977 | 15 |
| 53 | Sm 18 | 0.0052 0.0193 −0.0001 | 1.71 | 6.275 | 15 |
| 54 | Sm 18 | 0.0001 −0.0001 0.0200 | 1.04 | 5.628 | 18 |
| 55 | Po 19 | 0.0200 0.0001 0.0000 | 0.92 | 6.037 | 15 |
| 56 | Po 19 | 0.0052 0.0193 −0.0001 | 0.45 | 4.008 | 15 |
| 57 | Po 19 | 0.0001 −0.0001 0.0200 | 0.85 | 4.873 | 15 |
| 58 | Po 20 | 0.0200 0.0001 0.0000 | 0.97 | 6.157 | 15 |
| 59 | Po 20 | 0.0052 0.0193 −0.0001 | 1.63 | 3.894 | 17 |
| 60 | Po 20 | 0.0001 −0.0001 0.0200 | 0.77 | 6.468 | 15 |
| 61 | Po 21 | 0.0200 0.0001 0.0000 | 0.97 | 4.232 | 15 |
| 62 | Po 21 | 0.0052 0.0193 −0.0001 | 0.21 | 5.438 | 15 |
| 63 | Po 21 | 0.0001 −0.0001 0.0200 | 1.46 | 5.757 | 15 |
| 64 | Po 22 | 0.0200 0.0001 0.0000 | 1.90 | 5.894 | 15 |
| 65 | Po 22 | 0.0052 0.0193 −0.0001 | 1.51 | 5.894 | 15 |
| 66 | Po 22 | 0.0001 −0.0001 0.0200 | 0.06 | 3.093 | 15 |
| 67 | Po 23 | 0.0200 0.0001 0.0000 | 1.25 | 6.252 | 15 |
| 68 | Po 23 | 0.0052 0.0193 −0.0001 | 1.73 | 5.192 | 15 |
| 69 | Po 23 | 0.0001 −0.0001 0.0200 | 0.88 | 3.993 | 15 |
| 70 | Po 24 | 0.0200 0.0001 0.0000 | 0.46 | 3.943 | 15 |
| 71 | Po 24 | 0.0052 0.0193 −0.0001 | 0.64 | 6.018 | 15 |
| 72 | Po 24 | 0.0001 −0.0001 0.0200 | 1.61 | 5.070 | 15 |
| 73 | Po 25 | 0.0200 0.0001 0.0000 | 1.19 | 4.401 | 19 |
| 74 | Po 25 | 0.0052 0.0193 −0.0001 | 0.32 | 5.044 | 15 |
| 75 | Po 25 | 0.0001 −0.0001 0.0200 | 1.48 | 5.000 | 15 |
| 76 | Po 26 | 0.0200 0.0001 0.0000 | 0.66 | 3.841 | 15 |
| 77 | Po 26 | 0.0052 0.0193 −0.0001 | 1.09 | 5.726 | 15 |
| 78 | Po 26 | 0.0001 −0.0001 0.0200 | 1.35 | 6.133 | 15 |
| 79 | P 1 | −0.0200 −0.0001 −0.0000 | 1.88 | 6.463 | 15 |
| 80 | P 1 | −0.0052 −0.0193 0.0001 | 1.12 | 6.076 | 15 |
| 81 | P 1 | −0.0001 0.0001 −0.0200 | 1.64 | 6.842 | 15 |
| 82 | P 2 | −0.0200 −0.0001 −0.0000 | 1.88 | 6.997 | 15 |
| 83 | P 2 | −0.0052 −0.0193 0.0001 | 0.66 | 3.851 | 15 |
| 84 | P 2 | −0.0001 0.0001 −0.0200 | 1.21 | 6.580 | 14 |
| 85 | P 3 | −0.0200 −0.0001 −0.0000 | 0.72 | 6.323 | 18 |
| 86 | P 3 | −0.0052 −0.0193 0.0001 | 0.88 | 6.537 | 15 |
| 87 | P 3 | −0.0001 0.0001 −0.0200 | 1.39 | 5.904 | 15 |
| 88 | P 4 | −0.0200 −0.0001 −0.0000 | 1.05 | 4.950 | 15 |
| 89 | P 4 | −0.0052 −0.0193 0.0001 | 2.13 | 6.388 | 15 |
| 90 | P 4 | −0.0001 0.0001 −0.0200 | 0.90 | 5.222 | 15 |
| 91 | P 5 | −0.0200 −0.0001 −0.0000 | 1.65 | 6.216 | 15 |
| 92 | P 5 | −0.0052 −0.0193 0.0001 | 2.07 | 6.696 | 15 |
| 93 | P 5 | −0.0001 0.0001 −0.0200 | 1.09 | 5.367 | 15 |
| 94 | P 6 | −0.0200 −0.0001 −0.0000 | 1.02 | 5.711 | 18 |
| 95 | P 6 | −0.0052 −0.0193 0.0001 | 1.56 | 6.553 | 15 |
| 96 | P 6 | −0.0001 0.0001 −0.0200 | 1.27 | 6.305 | 15 |
| 97 | Ca 7 | −0.0200 −0.0001 −0.0000 | 0.71 | 3.843 | 15 |
| 98 | Ca 7 | −0.0052 −0.0193 0.0001 | 0.77 | 4.111 | 15 |
| 99 | Ca 7 | −0.0001 0.0001 −0.0200 | 0.90 | 4.691 | 15 |
| 100 | Ca 8 | −0.0200 −0.0001 −0.0000 | 0.77 | 3.141 | 17 |
| 101 | Ca 8 | −0.0052 −0.0193 0.0001 | 0.72 | 4.603 | 15 |
| 102 | Ca 8 | −0.0001 0.0001 −0.0200 | 0.99 | 4.512 | 15 |
| 103 | Sm 9 | −0.0200 −0.0001 −0.0000 | 1.00 | 6.801 | 15 |
| 104 | Sm 9 | −0.0052 −0.0193 0.0001 | 0.43 | 5.522 | 14 |
| 105 | Sm 9 | −0.0001 0.0001 −0.0200 | 1.26 | 6.587 | 15 |
| 106 | Sm 10 | −0.0200 −0.0001 −0.0000 | 0.59 | 6.012 | 15 |
| 107 | Sm 10 | −0.0052 −0.0193 0.0001 | 1.36 | 7.098 | 15 |
| 108 | Sm 10 | −0.0001 0.0001 −0.0200 | 1.05 | 5.630 | 18 |
| 109 | Sm 11 | −0.0200 −0.0001 −0.0000 | 1.89 | 6.314 | 15 |
| 110 | Sm 11 | −0.0052 −0.0193 0.0001 | 1.59 | 6.190 | 15 |
| 111 | Sm 11 | −0.0001 0.0001 −0.0200 | 1.29 | 5.476 | 15 |
| 112 | Sm 12 | −0.0200 −0.0001 −0.0000 | 1.40 | 7.113 | 15 |
| 113 | Sm 12 | −0.0052 −0.0193 0.0001 | 0.79 | 6.547 | 15 |
| 114 | Sm 12 | −0.0001 0.0001 −0.0200 | 1.27 | 4.695 | 15 |
| 115 | Sm 13 | −0.0200 −0.0001 −0.0000 | 0.56 | 6.266 | 14 |
| 116 | Sm 13 | −0.0052 −0.0193 0.0001 | 0.51 | 5.337 | 15 |
| 117 | Sm 13 | −0.0001 0.0001 −0.0200 | 1.76 | 7.289 | 15 |
| 118 | Sm 14 | −0.0200 −0.0001 −0.0000 | 0.95 | 6.793 | 15 |
| 119 | Sm 14 | −0.0052 −0.0193 0.0001 | 1.54 | 6.955 | 15 |
| 120 | Sm 14 | −0.0001 0.0001 −0.0200 | 1.20 | 7.079 | 16 |
| 121 | Sm 15 | −0.0200 −0.0001 −0.0000 | 2.21 | 6.726 | 17 |
| 122 | Sm 15 | −0.0052 −0.0193 0.0001 | 0.71 | 5.172 | 18 |
| 123 | Sm 15 | −0.0001 0.0001 −0.0200 | 1.51 | 6.457 | 15 |
| 124 | Sm 16 | −0.0200 −0.0001 −0.0000 | 0.94 | 6.186 | 15 |
| 125 | Sm 16 | −0.0052 −0.0193 0.0001 | 1.00 | 6.082 | 15 |
| 126 | Sm 16 | −0.0001 0.0001 −0.0200 | 1.28 | 7.150 | 13 |
| 127 | Sm 17 | −0.0200 −0.0001 −0.0000 | 1.23 | 5.915 | 15 |
| 128 | Sm 17 | −0.0052 −0.0193 0.0001 | 2.11 | 7.153 | 15 |
| 129 | Sm 17 | −0.0001 0.0001 −0.0200 | 0.81 | 6.910 | 15 |
| 130 | Sm 18 | −0.0200 −0.0001 −0.0000 | 1.41 | 6.788 | 15 |
| 131 | Sm 18 | −0.0052 −0.0193 0.0001 | 0.85 | 6.478 | 15 |
| 132 | Sm 18 | −0.0001 0.0001 −0.0200 | 1.20 | 5.596 | 15 |
| 133 | Po 19 | −0.0200 −0.0001 −0.0000 | 1.54 | 6.214 | 15 |
| 134 | Po 19 | −0.0052 −0.0193 0.0001 | 1.19 | 4.179 | 18 |
| 135 | Po 19 | −0.0001 0.0001 −0.0200 | 1.09 | 4.827 | 15 |
| 136 | Po 20 | −0.0200 −0.0001 −0.0000 | 1.48 | 6.062 | 15 |
| 137 | Po 20 | −0.0052 −0.0193 0.0001 | −0.07 | 3.877 | 15 |
| 138 | Po 20 | −0.0001 0.0001 −0.0200 | 1.86 | 6.629 | 15 |
| 139 | Po 21 | −0.0200 −0.0001 −0.0000 | 0.68 | 4.010 | 15 |
| 140 | Po 21 | −0.0052 −0.0193 0.0001 | 1.97 | 5.452 | 15 |
| 141 | Po 21 | −0.0001 0.0001 −0.0200 | 0.84 | 5.723 | 15 |
| 142 | Po 22 | −0.0200 −0.0001 −0.0000 | 0.45 | 5.754 | 15 |
| 143 | Po 22 | −0.0052 −0.0193 0.0001 | 0.87 | 5.942 | 15 |
| 144 | Po 22 | −0.0001 0.0001 −0.0200 | 1.21 | 3.197 | 15 |
| 145 | Po 23 | −0.0200 −0.0001 −0.0000 | 1.28 | 6.359 | 15 |
| 146 | Po 23 | −0.0052 −0.0193 0.0001 | 0.34 | 5.098 | 15 |
| 147 | Po 23 | −0.0001 0.0001 −0.0200 | 0.67 | 3.773 | 15 |
| 148 | Po 24 | −0.0200 −0.0001 −0.0000 | 1.12 | 3.956 | 15 |
| 149 | Po 24 | −0.0052 −0.0193 0.0001 | 1.77 | 5.947 | 15 |
| 150 | Po 24 | −0.0001 0.0001 −0.0200 | 0.47 | 5.286 | 15 |
| 151 | Po 25 | −0.0200 −0.0001 −0.0000 | 0.59 | 4.415 | 15 |
| 152 | Po 25 | −0.0052 −0.0193 0.0001 | 1.67 | 4.888 | 15 |
| 153 | Po 25 | −0.0001 0.0001 −0.0200 | 0.51 | 4.957 | 14 |
| 154 | Po 26 | −0.0200 −0.0001 −0.0000 | 0.92 | 4.030 | 16 |
| 155 | Po 26 | −0.0052 −0.0193 0.0001 | 1.22 | 5.807 | 15 |
| 156 | Po 26 | −0.0001 0.0001 −0.0200 | 1.11 | 6.087 | 18 |

## The run that the report quotes

```
DAV:   9    -0.880969668341E+03    0.44845E-04   -0.53089E-04  4224   0.105E-01    0.254E-02
DAV:  10    -0.880969645907E+03    0.22435E-04   -0.14326E-04  4136   0.439E-02    0.143E-02
DAV:  11    -0.880969647497E+03   -0.15902E-05   -0.31013E-05  3400   0.173E-02    0.138E-02
DAV:  12    -0.880969648556E+03   -0.10595E-05   -0.25336E-06  2520   0.889E-03    0.911E-03
DAV:  13    -0.880969644975E+03    0.35814E-05   -0.38233E-06  2904   0.107E-02    0.727E-03
DAV:  14    -0.880969646047E+03   -0.10715E-05   -0.16121E-06  2272   0.663E-03    0.444E-03
DAV:  15    -0.880969646289E+03   -0.24201E-06   -0.30294E-07  1984   0.592E-03
   1 F= -.88096965E+03 E0= -.88096965E+03  d E =-.799508E-08
```

```
  FREE ENERGIE OF THE ION-ELECTRON SYSTEM (eV)
  ---------------------------------------------------
  free  energy   TOTEN  =      -880.96964629 eV

  energy  without entropy=     -880.96964628  energy(sigma->0) =     -880.96964628
 POSITION                                       TOTAL-FORCE (eV/Angst)
 -----------------------------------------------------------------------------------
      5.55839      4.92270      3.54473         0.029489     -0.015967      0.016188
      5.68635      1.20236      5.31921         0.041880     -0.014646     -0.029663
      8.19529      6.34072      7.02117        -0.024942     -0.015800      0.005157
      6.91911      5.64541     11.00299         0.003652      0.043820      0.000729
      1.90664      3.01750      4.43505         0.010631      0.041638     -0.020260
      4.41172      4.36140      7.77822        -0.009024      0.010765     -0.011239
      6.88091      3.85652      5.98405        -0.006083      0.003432      0.008051
      3.18111      5.53884      5.34660         0.008817     -0.004403      0.009419
      5.65572      3.20461     10.04122        -0.022125     -0.038329     -0.019686
      4.54189      6.29315      1.36357        -0.031397      0.006820     -0.008698
      9.18102      8.93735      7.33896         0.026227      0.012697      0.024080
      7.92642      4.44731      2.20217        -0.005625     -0.021781      0.002987
      3.33460      1.88478      6.68082        -0.049936     -0.026022      0.160883
      4.39697      2.42193      3.06807        -0.005644      0.016993     -0.047887
      8.00180      8.26703      0.31591         0.041555     -0.026827     -0.000967
      0.57574      0.59615      3.83810        -0.017157     -0.020170     -0.022420
      1.92202      5.06427      9.17865         0.006235      0.025049     -0.034595
      5.84244      6.77615      8.44466         0.001447     -0.024011      0.006286
      3.26124      7.81183     10.11345         0.015372      0.013872      0.006609
      3.02130      3.64401      0.37575         0.010843     -0.046785      0.031872
      4.26934      0.30515      9.36263        -0.013099      0.058525     -0.039819
      5.56593      9.21002      1.92210        -0.038783     -0.004218      0.031729
      0.72304      2.18531      8.53499         0.017936     -0.038805     -0.021354
      9.28523      7.18865      2.98516         0.018544      0.024180     -0.022478
      4.61514      8.39027      5.96949        -0.017109      0.037325     -0.028146
      6.87774      1.62593      1.09203         0.008299      0.002649      0.003222
 -----------------------------------------------------------------------------------
    total drift:                               -0.000877      0.000051     -0.000148
```

## Frequencies at the wave vectors that the supercell holds, in THz
